# A swap for S26: AgB3PbF12

Its self-consistent runs, the preliminary ones and those for corrections included. Energies and band edges depend on the cutoff and k-points, and different programs and functionals share no zero. A gap that is reported also takes in k-points off these meshes
| Program | Functional | Cutoff (eV) | Cell | Å³/atom | k-points | Energy (eV) | Band edges on its mesh (eV) | Pressure (GPa) | Largest force (eV/Å) |
| --- | --- | --- | --- | --- | --- | --- | --- | --- | --- |
| Our DFT code | r2scan+rvv10 | 500 | Ag2Pb2B6F24 | 11.538 | 19 | −59429.92931 | 3.6943 8.4551 | −0.140 | 0.0490 |
| Our DFT code | r2scan+rvv10 | 500 | Ag2Pb2B6F24 | 11.525 | 19 | −59429.93091 | 3.7080 8.4700 | 0.001 | 0.0007 |
| Our DFT code | r2scan+rvv10 | 500 | Ag2Pb2B6F24 | 11.525 | 51 | −59429.93082 | 3.7096 8.4361 | 0.001 | 0.0007 |
| Our DFT code | r2scan+rvv10 | 500 | Pb6Ag6B18F72 | 11.525 | 6 | −178289.20666 | 3.8804 8.5096 | 0.391 | 0.0187 |
| Our DFT code | r2scan+rvv10 (spin) | 500 | Pb6Ag6B18F72 | 11.525 | 6 | −178289.20666 | 3.8804 8.5096 | 0.391 | 0.0187 |
| Our DFT code | r2scan+rvv10 | 500 | Ag2Pb2B6F24 | 11.525 | 28 | −59429.93083 | 3.7092 8.4877 | 0.001 | 0.0007 |
| Our DFT code | r2scan+rvv10 | 500 | Ag2Pb2B6F24 | 11.525 | 19 | −59429.93091 | 3.7080 8.4700 |  |  |
| Our DFT code | r2scan+rvv10 | 500 | Ag2Pb2B6F24 | 11.525 | 14 | −59429.93089 | 3.7082 8.4361 | 0.001 | 0.0007 |
| Our DFT code | r2scan+rvv10 | 500 | Pb6Ag6B18F72 | 11.525 | 10 | −178289.20648 | 3.8800 8.5115 | 0.392 | 0.0186 |
| Our DFT code | r2scan+rvv10 | 500 | Ag6Pb6B18F72 | 11.525 | 6 | −178289.79241 | 3.7079 8.4360 | 0.001 | 0.0053 |
| Our DFT code | r2scan+rvv10 | 500 | Ag6Pb6B18F72 | 11.525 | 10 | −178289.79224 | 3.7090 8.4875 | 0.001 | 0.0053 |
| Our DFT code | r2scan+rvv10 | 500 | B18Ag6Pb6F72 | 11.525 | 6 | −178287.32151 | 4.4549 8.5927 | 1.210 | 0.0259 |
| Our DFT code | r2scan+rvv10 (spin) | 500 | B18Ag6Pb6F72 | 11.525 | 6 | −178287.32151 | 4.4549 8.5927 | 1.210 | 0.0259 |
| Our DFT code | r2scan+rvv10 | 500 | B18Ag6Pb6F72 | 11.525 | 6 | −178285.01905 | 4.6445 8.4552 | 1.596 | 0.0178 |
| Our DFT code | r2scan+rvv10 (spin) | 500 | B18Ag6Pb6F72 | 11.525 | 6 | −178285.01905 | 4.6445 8.4552 | 1.596 | 0.0178 |
| Our DFT code | r2scan+rvv10 | 500 | B18Ag6Pb6F72 | 11.525 | 6 | −178285.02040 | 4.6376 8.4792 | 1.601 | 0.0190 |
| Our DFT code | r2scan+rvv10 (spin) | 500 | B18Ag6Pb6F72 | 11.525 | 6 | −178285.02040 | 4.6376 8.4792 | 1.601 | 0.0190 |
| Our DFT code | r2scan+rvv10 | 500 | B18Ag6Pb6F72 | 11.525 | 10 | −178287.32133 | 4.4549 8.5976 | 1.211 | 0.0259 |
| Our DFT code | r2scan+rvv10 | 500 | Ag6Pb6B18F72 | 11.525 | 6 | −178287.59311 | 4.5033 8.3269 | 1.045 | 0.0140 |
